# A search under pressure: Rb2Sr2AsN

DFT here is VASP in r²SCAN+rVV10.

S542 at 8 GPa, as DFT relaxed it:
P21/c; a 11.809, b 7.017, c 6.827, α 90.0, β 94.0, γ 90.0
Rb 4e 0.498 0.246 0.504
Rb 4e 0.306 0.491 0.234
Sr 4e 0.104 0.674 0.479
Sr 4e 0.115 0.353 0.908
As 4e 0.687 0.014 0.777
N 4e 0.963 0.934 0.257
Rb has 4 or 5 As/N at 3.21–3.55 Å; Sr has 4 As/N at 2.43–3.09 Å.

VASP's OSZICAR for S542 at 8 GPa, and the stress from its OUTCAR, to which the script adds a correction for the finite basis (the Pulay stress):
       N       E                     dE             d eps       ncg     rms          rms(c)
DAV:   1    -0.390291535526E+03   -0.39029E+03   -0.11288E+01  7360   0.131E+01    0.499E+01
DAV:   2    -0.389275229945E+03    0.10163E+01   -0.41817E+00  8312   0.697E+00    0.285E+01
DAV:   3    -0.389207870564E+03    0.67359E-01   -0.80195E-01  7832   0.275E+00    0.543E+00
DAV:   4    -0.389220125264E+03   -0.12255E-01   -0.17661E-01  8944   0.118E+00    0.293E+00
DAV:   5    -0.389219296084E+03    0.82918E-03   -0.16925E-02  9656   0.410E-01    0.290E+00
DAV:   6    -0.389219779829E+03   -0.48374E-03   -0.33734E-03  9096   0.204E-01    0.124E+00
DAV:   7    -0.389218133898E+03    0.16459E-02   -0.68964E-03  7024   0.266E-01    0.161E+00
DAV:   8    -0.389218334611E+03   -0.20071E-03   -0.21643E-03  7848   0.150E-01    0.816E-01
DAV:   9    -0.389218413751E+03   -0.79140E-04   -0.30111E-04  8744   0.504E-02    0.170E+00
DAV:  10    -0.389218348834E+03    0.64917E-04   -0.75471E-05  6528   0.371E-02    0.115E+00
DAV:  11    -0.389218324750E+03    0.24083E-04   -0.16366E-04  6928   0.366E-02    0.434E-01
DAV:  12    -0.389218326858E+03   -0.21078E-05   -0.24582E-05  5176   0.207E-02
   1 F= -.38921833E+03 E0= -.38921833E+03  d E =-.493907E-12
  in kB      76.82284    78.57668    78.64420     0.00000     0.00000     0.09869
  external pressure =       78.01 kB  Pullay stress =        0.00 kB

S1021 at 8 GPa, as DFT relaxed it:
P21/m; a 5.156, b 4.736, c 11.469, α 90.0, β 96.3, γ 90.0
Rb 2e 0.242 0.250 0.502
Rb 2e 0.784 0.250 0.689
Sr 2e 0.097 0.250 0.119
Sr 2e 0.348 0.250 0.887
As 2e 0.692 0.250 0.302
N 2e 0.800 0.250 0.939
Rb has 4 or 5 As/N at 2.86–3.59 Å; Sr has 3 or 4 As/N at 2.34–3.20 Å.

VASP's OSZICAR for S1021 at 8 GPa, and the stress from its OUTCAR, to which the script adds a correction for the finite basis (the Pulay stress):
       N       E                     dE             d eps       ncg     rms          rms(c)
DAV:   1    -0.195836678039E+03   -0.19584E+03   -0.13899E+01  3968   0.154E+01    0.372E+01
DAV:   2    -0.194363734371E+03    0.14729E+01   -0.88814E+00  4204   0.112E+01    0.176E+01
DAV:   3    -0.194324314609E+03    0.39420E-01   -0.15417E+00  4096   0.496E+00    0.106E+01
DAV:   4    -0.194273044632E+03    0.51270E-01   -0.25390E-01  4336   0.260E+00    0.259E+00
DAV:   5    -0.194274814157E+03   -0.17695E-02   -0.12960E-01  4048   0.114E+00    0.270E+00
DAV:   6    -0.194275067304E+03   -0.25315E-03   -0.12938E-02  4616   0.464E-01    0.306E+00
DAV:   7    -0.194275670389E+03   -0.60309E-03   -0.16766E-03  4488   0.176E-01    0.245E+00
DAV:   8    -0.194277900205E+03   -0.22298E-02   -0.68382E-03  3688   0.351E-01    0.673E+00
DAV:   9    -0.194280370596E+03   -0.24704E-02   -0.46225E-03  4304   0.235E-01    0.928E+00
DAV:  10    -0.194276121771E+03    0.42488E-02   -0.64530E-03  4216   0.288E-01    0.634E+00
DAV:  11    -0.194273993834E+03    0.21279E-02   -0.64049E-03  4152   0.285E-01    0.215E+00
DAV:  12    -0.194273945329E+03    0.48506E-04   -0.83512E-04  4328   0.947E-02    0.147E+00
DAV:  13    -0.194273876845E+03    0.68484E-04   -0.88239E-04  4344   0.104E-01    0.562E-01
DAV:  14    -0.194273893850E+03   -0.17005E-04   -0.15361E-04  4696   0.512E-02    0.581E-01
DAV:  15    -0.194273884423E+03    0.94267E-05   -0.19158E-05  3328   0.174E-02    0.539E-01
DAV:  16    -0.194273860846E+03    0.23577E-04   -0.60800E-05  3392   0.290E-02    0.120E-01
DAV:  17    -0.194273861867E+03   -0.10206E-05   -0.51940E-05  3712   0.245E-02    0.208E-01
DAV:  18    -0.194273863052E+03   -0.11857E-05   -0.20857E-05  3496   0.202E-02
   1 F= -.19427386E+03 E0= -.19427386E+03  d E =-.120119E-17
  in kB      79.71155    78.94299    79.33393     0.00000     0.00000    -0.00139
  external pressure =       79.33 kB  Pullay stress =        0.00 kB

S547 at 8 GPa, as DFT relaxed it:
Cmce; a 10.166, b 16.758, c 6.799, α 90.0, β 90.0, γ 90.0
Rb 8e 0.750 0.843 0.250
Rb 8f 0.500 0.781 0.021
Sr 8d 0.661 0.000 0.000
Sr 8f 0.500 0.583 0.095
As 8e 0.250 0.151 0.250
N 8f 0.500 0.552 0.741
Rb has 5 As/N at 3.09–3.70 Å; Sr has 4 As/N at 2.46–3.17 Å.

VASP's OSZICAR for S547 at 8 GPa, and the stress from its OUTCAR, to which the script adds a correction for the finite basis (the Pulay stress):
       N       E                     dE             d eps       ncg     rms          rms(c)
DAV:   1    -0.389053010024E+03   -0.38905E+03   -0.86685E+00  3984   0.106E+01    0.535E+01
DAV:   2    -0.388641708656E+03    0.41130E+00   -0.22317E+00  6176   0.573E+00    0.303E+01
DAV:   3    -0.388659638178E+03   -0.17930E-01   -0.44799E-01  5536   0.248E+00    0.411E+00
DAV:   4    -0.388642226251E+03    0.17412E-01   -0.72085E-02  5568   0.110E+00    0.961E-01
DAV:   5    -0.388644982672E+03   -0.27564E-02   -0.38746E-02  5688   0.457E-01    0.272E+00
DAV:   6    -0.388644113042E+03    0.86963E-03   -0.35672E-03  6056   0.223E-01    0.195E+00
DAV:   7    -0.388644050601E+03    0.62441E-04   -0.44186E-04  5272   0.552E-02    0.211E+00
DAV:   8    -0.388643662858E+03    0.38774E-03   -0.18055E-03  5008   0.116E-01    0.149E+00
DAV:   9    -0.388643672955E+03   -0.10097E-04   -0.29575E-04  4480   0.480E-02    0.541E-01
DAV:  10    -0.388643686356E+03   -0.13401E-04   -0.93181E-05  3856   0.275E-02    0.365E-01
DAV:  11    -0.388643633989E+03    0.52367E-04   -0.93247E-05  4064   0.360E-02    0.251E-01
DAV:  12    -0.388643627161E+03    0.68284E-05   -0.18944E-05  2840   0.151E-02
   1 F= -.38864363E+03 E0= -.38864363E+03  d E =-.777828E-20
  in kB      79.13507    78.81850    77.28519     0.00000     0.00000     0.00000
  external pressure =       78.41 kB  Pullay stress =        0.00 kB

S1 at 8 GPa, as DFT relaxed it:
C2/m; a 11.890, b 5.082, c 9.934, α 90.0, β 99.3, γ 90.0
Rb 4i 0.698 0.000 0.725
Rb 4i 0.870 0.000 0.454
Sr 4i 0.661 0.000 0.038
Sr 4i 0.524 0.500 0.173
As 4i 0.905 0.500 0.670
N 4i 0.644 0.500 0.991
Rb has 3 or 5 As/N at 3.12–3.92 Å; Sr has 4 As/N at 2.36–3.13 Å.

VASP's OSZICAR for S1 at 8 GPa, and the stress from its OUTCAR, to which the script adds a correction for the finite basis (the Pulay stress):
       N       E                     dE             d eps       ncg     rms          rms(c)
DAV:   1    -0.194845202418E+03   -0.19485E+03   -0.64905E+00  5728   0.117E+01    0.393E+01
DAV:   2    -0.194418408949E+03    0.42679E+00   -0.28598E+00  8100   0.750E+00    0.177E+01
DAV:   3    -0.194430139248E+03   -0.11730E-01   -0.50483E-01  7205   0.313E+00    0.878E+00
DAV:   4    -0.194408485519E+03    0.21654E-01   -0.85778E-02  8020   0.135E+00    0.215E+00
DAV:   5    -0.194408410071E+03    0.75449E-04   -0.31994E-02  7417   0.568E-01    0.224E+00
DAV:   6    -0.194408380063E+03    0.30008E-04   -0.45509E-03  7436   0.333E-01    0.119E+00
DAV:   7    -0.194408321469E+03    0.58593E-04   -0.86473E-04  7998   0.164E-01    0.297E-01
DAV:   8    -0.194408328519E+03   -0.70498E-05   -0.13943E-04  7076   0.500E-02    0.177E-01
DAV:   9    -0.194408322044E+03    0.64751E-05   -0.21027E-05  5196   0.205E-02    0.163E-01
DAV:  10    -0.194408320341E+03    0.17029E-05   -0.94742E-06  4676   0.151E-02
   1 F= -.19440832E+03 E0= -.19440832E+03  d E =-.978799E-20
  in kB      80.21563    79.97505    79.51544    -0.00000     0.00000    -0.18815
  external pressure =       79.90 kB  Pullay stress =        0.00 kB

Rb3As at 8 GPa, as DFT relaxed it:
Fm-3m; a 7.640, b 7.640, c 7.640, α 90.0, β 90.0, γ 90.0
Rb 4a 0.000 0.000 0.000
Rb 8c 0.250 0.250 0.750
As 4b 0.500 0.000 0.000
Rb has 4 or 6 As at 3.31–3.82 Å.

VASP's OSZICAR for Rb3As at 8 GPa, and the stress from its OUTCAR, to which the script adds a correction for the finite basis (the Pulay stress):
       N       E                     dE             d eps       ncg     rms          rms(c)
DAV:   1    -0.628057927279E+02   -0.62806E+02   -0.10431E+00  1424   0.459E+00    0.897E+00
DAV:   2    -0.628042503290E+02    0.15424E-02   -0.48918E-02  1744   0.856E-01    0.794E+00
DAV:   3    -0.628047417712E+02   -0.49144E-03   -0.46544E-04  1472   0.113E-01    0.593E+00
DAV:   4    -0.628051716880E+02   -0.42992E-03   -0.24386E-03  1344   0.365E-01    0.286E-01
DAV:   5    -0.628051914606E+02   -0.19773E-04   -0.22778E-04  1584   0.700E-02    0.200E-01
DAV:   6    -0.628051908060E+02    0.65460E-06   -0.10908E-06  1312   0.520E-03
   1 F= -.62805191E+02 E0= -.62805191E+02  d E =-.174552E-16
  in kB      81.24905    81.24905    81.24905     0.00000    -0.00000     0.00000
  external pressure =       81.25 kB  Pullay stress =        0.00 kB

Sr3AsN at 8 GPa, as DFT relaxed it:
Pnma; a 6.882, b 9.793, c 6.861, α 90.0, β 90.0, γ 90.0
Sr 4c 0.492 0.750 0.057
Sr 8d 0.291 0.530 0.709
As 4c 0.969 0.250 0.006
N 4b 0.000 0.000 0.500
Sr has 4 or 5 As/N at 2.48–3.42 Å.

VASP's OSZICAR for Sr3AsN at 8 GPa, and the stress from its OUTCAR, to which the script adds a correction for the finite basis (the Pulay stress):
       N       E                     dE             d eps       ncg     rms          rms(c)
DAV:   1    -0.349497846755E+03   -0.34950E+03   -0.90807E+00  5984   0.138E+01    0.468E+01
DAV:   2    -0.349179028238E+03    0.31882E+00   -0.19415E+00  6152   0.101E+01    0.287E+01
DAV:   3    -0.349204837433E+03   -0.25809E-01   -0.73003E-01  6648   0.322E+00    0.666E+00
DAV:   4    -0.349173745237E+03    0.31092E-01   -0.13710E-01  6624   0.154E+00    0.234E+00
DAV:   5    -0.349174750946E+03   -0.10057E-02   -0.33535E-02  6504   0.892E-01    0.222E+00
DAV:   6    -0.349173847767E+03    0.90318E-03   -0.55343E-03  6608   0.488E-01    0.195E-01
DAV:   7    -0.349173845328E+03    0.24390E-05   -0.10710E-03  6448   0.120E-01    0.122E-01
DAV:   8    -0.349173844927E+03    0.40120E-06   -0.80425E-05  5200   0.485E-02    0.293E-02
DAV:   9    -0.349173848897E+03   -0.39705E-05   -0.74789E-06  3136   0.110E-02
   1 F= -.34917385E+03 E0= -.34917385E+03  d E =-.124895E-13
  in kB      79.72277    79.12063    80.05840     0.00000     0.00000    -0.00000
  external pressure =       79.63 kB  Pullay stress =        0.00 kB

Sr3N2 at 8 GPa, as DFT relaxed it:
Ia-3; a 11.758, b 11.758, c 11.758, α 90.0, β 90.0, γ 90.0
Sr 48e 0.357 0.632 0.907
N 24d 0.205 0.000 0.750
N 8a 0.000 0.000 0.500
Sr has 4 N at 2.52–2.54 Å.

VASP's OSZICAR for Sr3N2 at 8 GPa, and the stress from its OUTCAR, to which the script adds a correction for the finite basis (the Pulay stress):
       N       E                     dE             d eps       ncg     rms          rms(c)
DAV:   1    -0.649589245599E+03   -0.64959E+03   -0.11055E+02  2400   0.286E+01    0.516E+01
DAV:   2    -0.641206328694E+03    0.83829E+01   -0.95145E+01  2264   0.191E+01    0.580E+01
DAV:   3    -0.639662598838E+03    0.15437E+01   -0.53747E+00  2080   0.606E+00    0.349E+01
DAV:   4    -0.639367712815E+03    0.29489E+00   -0.38378E+00  2128   0.375E+00    0.825E+00
DAV:   5    -0.639323980872E+03    0.43732E-01   -0.22621E-01  2328   0.161E+00    0.622E+00
DAV:   6    -0.639316331034E+03    0.76498E-02   -0.24536E-02  2128   0.356E-01    0.330E+00
DAV:   7    -0.639310910262E+03    0.54208E-02   -0.22859E-02  2224   0.319E-01    0.194E-01
DAV:   8    -0.639310592787E+03    0.31747E-03   -0.30465E-03  2512   0.151E-01    0.286E-01
DAV:   9    -0.639310557527E+03    0.35260E-04   -0.14942E-04  2072   0.426E-02    0.498E-02
DAV:  10    -0.639310554798E+03    0.27294E-05   -0.77513E-05  1848   0.235E-02
   1 F= -.63931055E+03 E0= -.63931055E+03  d E =-.621838E-22
  in kB      79.01799    79.01799    79.01799     0.00000     0.00000     0.00000
  external pressure =       79.02 kB  Pullay stress =        0.00 kB
